# Thermal expansion and heat capacity: TiMn2Se4O2, polymorph S2

The nominal charges in TiMn2Se4O2 are Ti +4, Mn +4, Se -2 and O -2.

Thermal expansion and heat capacity of polymorph S2, from harmonic phonons in the learned potential
Polymorph S2's values are those of ordering S2 (P2_1, 18 atoms) alone. It stands for 100% of the weight at 300 K, which is its own and that of any other orderings that weren't calculated and are assigned to it. It is periodic, so disorder among the sites isn't included.
| At 300 K | Value | Error bar | The bar covers |
| --- | --- | --- | --- |
| Volume expansion, first order (10⁻⁶/K) | 29.7 | ±5.9 | supercell, mesh and strain; the two theories |
| Volume expansion, quasi-harmonic over volume (10⁻⁶/K) | 35.2 | ±5.5 | the two theories; the fit's range |
| Grüneisen parameter, αBV/Cv | 1.12 | ±0.22 | supercell, mesh and strain; the two theories |
| Cp (J/(K mol of atoms)) | 22.41 | ±0.09 | supercell, mesh and strain; the expansion's bar |
| Vibrational entropy (J/(K mol of atoms)) | 30.72 | ±0.01 | supercell, mesh and strain |
| Static bulk modulus (GPa) | 76.7 | ±0.1 | supercell, mesh and strain |
| Bulk modulus, quasi-harmonic over volume (GPa) | 69.8 | ±0.2 | the fit's range |
| Cp (J/(g K)) | 0.399 | ±0.002 | supercell, mesh and strain; the expansion's bar |
| Debye temperature of the hot limit, from the mean square frequency (K) | 501 | not calculated | nothing |

Linear expansion of S2 at 300 K, to first order (10⁻⁶/K)
| Run | Along a | Along b | Along c | Least principal value | Middle | Greatest |
| --- | --- | --- | --- | --- | --- | --- |
| Main | 9.7 | 7.3 | 14.8 | 5.0 | 7.3 | 17.4 |
| Repeated with other settings | 9.8 | 10.5 | 13.1 | 6.6 | 10.5 | 14.9 |

Against temperature
| T (K) | Volume expansion, first order (10⁻⁶/K) | Volume expansion, quasi-harmonic over volume (10⁻⁶/K) | Cp, first order (J/(g K)) | Bulk modulus, quasi-harmonic over volume (GPa) |
| --- | --- | --- | --- | --- |
| 100 | 19.3 | 21.3 | 0.245 | 74.3 |
| 200 | 27.0 | 30.6 | 0.356 | 72.1 |
| 300 | 29.7 | 35.2 | 0.399 | 69.8 |
| 400 | 31.0 | 38.5 | 0.420 | 67.4 |
| 600 | 32.0 | 44.3 | 0.439 | 62.3 |
| 900 | 32.5 | 54.8 | 0.452 | 54.1 |

Sources of the error bar on the first-order volume expansion of S2, added in quadrature
| Source | Arithmetic | Change (10⁻⁶/K) |
| --- | --- | --- |
| supercell, mesh and strain | 32.00 − 29.74 | 2.26 |
| the two theories | 35.19 − 29.74 | 5.45 |

Limits and warnings
No bar covers anharmonicity beyond the quasi-harmonic level or the functional's error.
The potential has no spins, so magnetic order, its heat capacity and its coupling to the lattice are left out.
For Mn in S2 44% of the rms force isn't harmonic at 600 K, so that element's motion is rough from there.
No separate long-range electric term is added to the phonons, so the splitting of longitudinal from transverse optical modes is missing at Γ and rough near it.
Values above room temperature assume that the phase survives.

Wall time and hardware
The relaxation and the phonons at rest, under strain and at each volume, with their tests, in the learned potential, for S2 (18 atoms in the cell): 58 s on one H100 and 20 CPU cores, both shared with up to five other calculations.
